# Phonons of AuI3 in DFT: Au5I4Cl

Calculated with VASP (r²SCAN+rVV10) and phonopy.

## The displacements

| Run | Atom | Displacement (Å) | Energy above the undisplaced cell (meV) | Restoring force over displacement (eV/Å²) | Electronic steps |
| --- | --- | --- | --- | --- | --- |
| 1 | I 1 | −0.0200 0.0000 0.0000 | 1.54 | 6.658 | 12 |
| 2 | I 1 | −0.0071 0.0000 −0.0187 | 0.24 | 1.962 | 12 |
| 3 | I 1 | 0.0000 −0.0200 0.0000 | 1.26 | 3.737 | 12 |
| 4 | I 5 | −0.0200 0.0000 0.0000 | 0.02 | 3.585 | 40 |
| 5 | I 5 | −0.0071 0.0000 −0.0187 | 0.17 | 1.569 | 12 |
| 6 | I 5 | 0.0000 −0.0200 0.0000 | 0.67 | 6.084 | 12 |
| 7 | I 9 | −0.0200 0.0000 0.0000 | 1.41 | 7.931 | 40 |
| 8 | I 9 | −0.0071 0.0000 −0.0187 | 0.05 | 2.327 | 12 |
| 9 | I 9 | 0.0000 −0.0200 0.0000 | 0.88 | 7.075 | 12 |
| 10 | I 13 | −0.0200 0.0000 0.0000 | 0.61 | 3.724 | 12 |
| 11 | I 13 | −0.0071 0.0000 −0.0187 | 0.43 | 2.027 | 12 |
| 12 | I 13 | 0.0000 −0.0200 0.0000 | 1.17 | 6.530 | 12 |
| 13 | I 17 | −0.0200 0.0000 0.0000 | 1.53 | 5.948 | 12 |
| 14 | I 17 | −0.0071 0.0000 −0.0187 | 0.51 | 1.953 | 12 |
| 15 | I 17 | 0.0000 −0.0200 0.0000 | 0.55 | 3.309 | 12 |
| 16 | I 21 | −0.0200 0.0000 0.0000 | 1.51 | 7.995 | 40 |
| 17 | I 21 | −0.0071 0.0000 −0.0187 | 0.94 | 2.656 | 12 |
| 18 | I 21 | 0.0000 −0.0200 0.0000 | 1.38 | 7.088 | 12 |
| 19 | Au 25 | −0.0200 0.0000 0.0000 | 3.26 | 14.535 | 40 |
| 20 | Au 25 | −0.0071 0.0000 −0.0187 | 0.83 | 4.179 | 13 |
| 21 | Au 25 | 0.0000 −0.0200 0.0000 | 2.83 | 14.315 | 40 |
| 22 | Au 29 | −0.0200 0.0000 0.0000 | 2.31 | 14.170 | 17 |
| 23 | Au 29 | −0.0071 0.0000 −0.0187 | 0.64 | 4.252 | 40 |
| 24 | Au 29 | 0.0000 −0.0200 0.0000 | 2.09 | 14.025 | 12 |
| 25 | I 1 | 0.0200 0.0000 −0.0000 | 1.01 | 6.150 | 12 |
| 26 | I 1 | 0.0071 0.0000 0.0187 | 0.53 | 1.971 | 12 |
| 27 | I 1 | 0.0000 0.0200 0.0000 | 0.23 | 3.780 | 12 |
| 28 | I 5 | 0.0200 0.0000 −0.0000 | 1.45 | 3.640 | 40 |
| 29 | I 5 | 0.0071 0.0000 0.0187 | 0.45 | 1.568 | 12 |
| 30 | I 5 | 0.0000 0.0200 0.0000 | 1.84 | 6.518 | 12 |
| 31 | I 9 | 0.0200 0.0000 −0.0000 | 1.75 | 7.718 | 40 |
| 32 | I 9 | 0.0071 0.0000 0.0187 | 0.87 | 2.318 | 12 |
| 33 | I 9 | 0.0000 0.0200 0.0000 | 2.01 | 7.416 | 12 |
| 34 | I 13 | 0.0200 0.0000 −0.0000 | 0.85 | 3.637 | 12 |
| 35 | I 13 | 0.0071 0.0000 0.0187 | 0.38 | 2.047 | 12 |
| 36 | I 13 | 0.0000 0.0200 0.0000 | 1.52 | 6.973 | 12 |
| 37 | I 17 | 0.0200 0.0000 −0.0000 | 0.94 | 6.458 | 12 |
| 38 | I 17 | 0.0071 0.0000 0.0187 | 0.26 | 1.908 | 12 |
| 39 | I 17 | 0.0000 0.0200 0.0000 | 0.78 | 3.386 | 12 |
| 40 | I 21 | 0.0200 0.0000 −0.0000 | 1.76 | 8.211 | 40 |
| 41 | I 21 | 0.0071 0.0000 0.0187 | 0.12 | 2.666 | 12 |
| 42 | I 21 | 0.0000 0.0200 0.0000 | 1.40 | 6.843 | 12 |
| 43 | Au 25 | 0.0200 0.0000 −0.0000 | 2.61 | 14.689 | 40 |
| 44 | Au 25 | 0.0071 0.0000 0.0187 | 0.83 | 4.127 | 12 |
| 45 | Au 25 | 0.0000 0.0200 0.0000 | 2.93 | 14.360 | 40 |
| 46 | Au 29 | 0.0200 0.0000 −0.0000 | 3.35 | 14.153 | 12 |
| 47 | Au 29 | 0.0071 0.0000 0.0187 | 1.09 | 4.284 | 40 |
| 48 | Au 29 | 0.0000 0.0200 0.0000 | 3.49 | 14.043 | 16 |

## The run that the report quotes

```
DAV:  34    -0.981293755464E+03    0.19136E-07   -0.64254E-08  1080   0.204E-03    0.379E-03
DAV:  35    -0.981293755457E+03    0.72978E-08   -0.40351E-08  1080   0.173E-03    0.318E-03
DAV:  36    -0.981293755452E+03    0.48894E-08   -0.32521E-08  1080   0.134E-03    0.237E-03
DAV:  37    -0.981293755442E+03    0.10252E-07   -0.20295E-08  1080   0.129E-03    0.199E-03
DAV:  38    -0.981293755442E+03   -0.36380E-10   -0.15511E-08  1080   0.935E-04    0.130E-03
DAV:  39    -0.981293755430E+03    0.11853E-07   -0.10108E-08  1080   0.915E-04    0.924E-04
DAV:  40    -0.981293755425E+03    0.47148E-08   -0.71963E-09  1080   0.700E-04
   1 F= -.98129376E+03 E0= -.98129376E+03  d E =-.575763E-53
```

```
  FREE ENERGIE OF THE ION-ELECTRON SYSTEM (eV)
  ---------------------------------------------------
  free  energy   TOTEN  =      -981.29375543 eV

  energy  without entropy=     -981.29375543  energy(sigma->0) =     -981.29375543
 POSITION                                       TOTAL-FORCE (eV/Angst)
 -----------------------------------------------------------------------------------
     -0.88721    -16.86259     -2.25196         0.129004     -0.028467     -0.014493
     -4.15825     -5.87990     -1.49064        -0.012403      0.025081      0.012295
     -9.20371     -5.10280     -5.23325        -0.012256     -0.025607      0.012226
     -5.93267    -16.08550     -5.99456         0.011848     -0.025576     -0.011411
     -4.59405    -17.86643     -2.26071         0.014082      0.021430      0.007576
     -7.70593     -6.88374     -1.47195         0.036516     -0.028013     -0.005752
     -5.49686     -4.09896     -5.22450         0.035736      0.028170     -0.005651
     -2.38499    -15.08166     -6.01326        -0.036615      0.028398      0.005191
     -6.93035    -19.62626     -5.61404        -0.009124     -0.027496     -0.017621
     -8.20603     -8.64356     -5.61377         0.009458     -0.027615      0.017969
     -3.16057     -2.33914     -1.87116         0.009010      0.027344      0.017934
     -1.88489    -13.32184     -1.87144         0.036653      0.079627     -0.010092
     -7.76034     -1.41475     -5.42542        -0.005596     -0.008312      0.003776
     -7.37603    -12.39745     -5.80239         0.005646     -0.007922     -0.004167
     -2.33057    -20.55065     -2.05978         0.004592      0.006803     -0.003765
     -2.71489     -9.56795     -1.68282        -0.004532      0.006052      0.003813
     -4.16752     -0.49490     -5.64838         0.015938     -0.005756      0.000325
     -3.71433    -11.47760     -5.58937        -0.015716     -0.005734     -0.000473
     -5.92339    -21.47049     -1.83682        -0.017584      0.006780     -0.000296
     -6.37659    -10.48780     -1.89583         0.017087      0.007277      0.000708
     -3.18920    -18.83704     -6.15348        -0.005413     -0.001300      0.023511
     -4.69264     -7.85434     -5.08428         0.005249     -0.001497     -0.023148
     -6.90171     -3.12836     -1.33173         0.005436      0.001510     -0.022920
     -5.39827    -14.11105     -2.40093         0.081791     -0.046025      0.031520
     -3.18975    -15.61461     -2.19042        -0.276910      0.003062     -0.019263
     -1.83571     -4.63191     -1.55221        -0.016200     -0.001715      0.006651
     -6.88117     -6.35079     -5.29481        -0.016684      0.002335      0.006639
     -8.25521    -17.33349     -5.93300         0.017424      0.001589     -0.009121
     -4.08740    -11.79478     -1.96179        -0.033924     -0.039468     -0.004134
     -0.95806     -0.81208     -1.78081         0.027631     -0.033888      0.002078
     -6.00352    -10.17062     -5.52341         0.025923      0.034673      0.002488
     -9.13286    -21.15331     -5.70440        -0.026066      0.034259     -0.002390
 -----------------------------------------------------------------------------------
    total drift:                               -0.000063     -0.000046      0.000331
```

## Frequencies at the wave vectors that the supercell holds, in THz

Further known sources of error: the electrons' incomplete convergence.
